# Thermoelectric transport: NaCr3Cl8O, polymorph S34

The nominal charges in NaCr3Cl8O are Na +1, Cr +3, Cl -1 and O -2.

Seebeck coefficient from the bands alone at 300 K, by net doping, for S34 with a gap of 1.97 eV, in μV/K (VASP, r²SCAN+U without spin–orbit coupling; BoltzTraP2; ± is the largest change with a tenth of the k-points left out)
| State | Carriers | 10¹⁸ per cm³ | 10¹⁹ | 10²⁰ | 10¹⁹, with the rate following the density of states |
| --- | --- | --- | --- | --- | --- |
| S34 | electrons (too heavy for band transport) | −694 | −496 ± 1 | −297 | −474 |

Flat bands
The holes of S34 have a mass over 30, so a band's Seebeck coefficient doesn't apply to them.

Spins
U − J is 2.2 eV on Cr d, as fixed by matching HSE06's moment in this compound. The moments were started parallel, as in the lowest of the calculated orders, and the cell ended with 18.0 μB. That state is kept at every temperature. That parts the two spins' edges by 1119 meV for holes and 1003 meV for electrons. Once heat disorders the moments both spins would count alike, which can double a band's effective density of states and add up to (k/e) ln 2 to the size of its Seebeck coefficient.

No power factor or zT
Neither is given for holes and electrons, since their scattering wasn't calculated.
